# More states and competing phases in DFT: ScTl8FeBr12Cl2

DFT here is VASP in r²SCAN+rVV10.

TlBr2, as DFT relaxed it:
Pnna; a 8.010, b 10.147, c 10.437, α 90.0, β 90.0, γ 90.0
Tl 4d 0.676 0.250 0.250
Tl 4c 0.250 0.000 0.178
Br 8e 0.357 0.196 0.041
Br 8e 0.995 0.051 0.325
Tl has 4 or 8 Br at 2.60–3.43 Å.

The relaxation of TlBr2 on the coarser k-mesh, printed by the script:
step   energy/eV  volume/Å³  force/(eV/Å)  pressure/GPa  cycles
   1  -647.02204    892.768        0.0558        -0.602       9
   2  -647.08417    875.022        0.0574        -0.401       8
   3  -647.14232    851.581        0.0299        -0.061       9
   4  -647.14501    848.331        0.0079         -0.01      10

VASP's OSZICAR for TlBr2, on the final 3×3×3 k-mesh:
       N       E                     dE             d eps       ncg     rms          rms(c)
DAV:   1    -0.647192838170E+03   -0.64719E+03   -0.42253E+00  3630   0.140E+01    0.142E+00
DAV:   2    -0.647152674197E+03    0.40164E-01   -0.21656E-01  3585   0.344E+00    0.653E-01
DAV:   3    -0.647149835481E+03    0.28387E-02   -0.51309E-02  3690   0.135E+00    0.205E-01
DAV:   4    -0.647150698791E+03   -0.86331E-03   -0.24471E-03  3900   0.278E-01    0.997E-02
DAV:   5    -0.647150825973E+03   -0.12718E-03   -0.39433E-04  3630   0.941E-02    0.154E-02
DAV:   6    -0.647150826454E+03   -0.48116E-06   -0.20686E-05  2550   0.341E-02
   1 F= -.64715083E+03 E0= -.64715083E+03  d E =-.903914E-58

ScTlCl4, as DFT relaxed it:
Pbcn; a 6.998, b 16.490, c 6.407, α 90.0, β 90.0, γ 90.0
Sc 4c 0.000 0.933 0.250
Tl 4c 0.000 0.675 0.250
Cl 8d 0.275 0.668 0.637
Cl 8d 0.804 0.045 0.426
Sc has 6 Cl at 2.41–2.57 Å; Tl has 6 Cl at 3.11–3.22 Å.

The relaxation of ScTlCl4 on the coarser k-mesh, printed by the script:
step   energy/eV  volume/Å³  force/(eV/Å)  pressure/GPa  cycles
   1  -405.74608    791.739        0.0986        -0.736       8
   2  -405.81983    775.982        0.0977        -0.482      10
   3  -405.87411    761.029        0.0653        -0.279      11
   4  -405.90179    745.229        0.0213        -0.036      11
   5  -405.90418    739.418        0.0055         0.046      11

VASP's OSZICAR for ScTlCl4, on the final 4×4×2 k-mesh:
       N       E                     dE             d eps       ncg     rms          rms(c)
DAV:   1    -0.405925510506E+03   -0.40593E+03   -0.51807E+00  7815   0.125E+01    0.303E+00
DAV:   2    -0.405914423557E+03    0.11087E-01   -0.38393E-01  9960   0.451E+00    0.217E+00
DAV:   3    -0.405916444441E+03   -0.20209E-02   -0.59275E-02  9375   0.138E+00    0.427E-01
DAV:   4    -0.405916626118E+03   -0.18168E-03   -0.57974E-03  8715   0.493E-01    0.213E-01
DAV:   5    -0.405916782102E+03   -0.15598E-03   -0.87014E-04  9615   0.175E-01    0.915E-02
DAV:   6    -0.405916779469E+03    0.26335E-05   -0.12697E-04  8505   0.703E-02    0.215E-02
DAV:   7    -0.405916783257E+03   -0.37883E-05   -0.82122E-06  5325   0.219E-02
   1 F= -.40591678E+03 E0= -.40591678E+03  d E =-.219856E-26

TlFeBr3, as DFT relaxed it:
Pnma; a 9.211, b 3.983, c 14.865, α 90.0, β 90.0, γ 90.0
Tl 4c 0.559 0.750 0.171
Fe 4c 0.840 0.750 0.947
Br 4c 0.823 0.750 0.504
Br 4c 0.726 0.750 0.794
Br 4c 0.975 0.750 0.101
Tl has 9 Br at 3.34–3.97 Å; Fe has 6 Br at 2.50–2.72 Å.

The relaxation of TlFeBr3 on the coarser k-mesh, printed by the script:
step   energy/eV  volume/Å³  force/(eV/Å)  pressure/GPa  cycles
   1  -444.65396    572.104         0.057         -0.98      38
   2  -444.71831    560.738         0.055        -0.548      13
   3  -444.76545    551.275        0.0389        -0.164      23
   4  -444.77142    544.231        0.0416         0.176      21
   5  -444.77369    545.276        0.0057          0.09      13

VASP's OSZICAR for TlFeBr3, on the final 6×3×2 k-mesh:
       N       E                     dE             d eps       ncg     rms          rms(c)
DAV:   1     0.479587233504E+04    0.47959E+04   -0.91376E+04  9536   0.247E+03
DAV:   2     0.708858956772E+03   -0.40870E+04   -0.39553E+04 10108   0.949E+02
DAV:   3    -0.261336208560E+03   -0.97020E+03   -0.90313E+03 16368   0.705E+02
DAV:   4    -0.470332448823E+03   -0.20900E+03   -0.19631E+03 16896   0.361E+02
DAV:   5    -0.509139611104E+03   -0.38807E+02   -0.37648E+02 16896   0.131E+02
DAV:   6    -0.516871591192E+03   -0.77320E+01   -0.75641E+01 16896   0.698E+01    0.381E+01
DAV:   7    -0.440312100143E+03    0.76559E+02   -0.10578E+02 14384   0.174E+02    0.129E+01
DAV:   8    -0.443070438009E+03   -0.27583E+01   -0.23227E+01 16888   0.362E+01    0.114E+01
DAV:   9    -0.443793430871E+03   -0.72299E+00   -0.39116E+00 16440   0.264E+01    0.118E+01
DAV:  10    -0.444125566725E+03   -0.33214E+00   -0.71710E-01 16896   0.840E+00    0.114E+01
DAV:  11    -0.444531685928E+03   -0.40612E+00   -0.23016E+00 15176   0.391E+01    0.581E+00
DAV:  12    -0.444714897039E+03   -0.18321E+00   -0.67056E-01 16720   0.119E+01    0.353E+00
DAV:  13    -0.444754381622E+03   -0.39485E-01   -0.31362E-01 16224   0.587E+00    0.195E+00
DAV:  14    -0.444771895844E+03   -0.17514E-01   -0.62036E-02 15216   0.604E+00    0.107E+00
DAV:  15    -0.444767175223E+03    0.47206E-02   -0.26210E-02 16200   0.280E+00    0.949E-01
DAV:  16    -0.444771905031E+03   -0.47298E-02   -0.22730E-02 16216   0.371E+00    0.274E-01
DAV:  17    -0.444772946662E+03   -0.10416E-02   -0.73276E-03 15792   0.104E+00    0.227E-01
DAV:  18    -0.444773263309E+03   -0.31665E-03   -0.12266E-03 14512   0.727E-01    0.222E-01
DAV:  19    -0.444773783329E+03   -0.52002E-03   -0.84382E-04 15056   0.714E-01    0.183E-01
DAV:  20    -0.444774255098E+03   -0.47177E-03   -0.10845E-03 14104   0.699E-01    0.167E-01
DAV:  21    -0.444774611549E+03   -0.35645E-03   -0.29964E-03 16328   0.171E+00    0.168E-01
DAV:  22    -0.444774645277E+03   -0.33728E-04   -0.18309E-03 15048   0.643E-01    0.160E-01
DAV:  23    -0.444774694760E+03   -0.49483E-04   -0.11401E-04 11024   0.138E-01    0.159E-01
DAV:  24    -0.444774670135E+03    0.24625E-04   -0.35514E-03 14800   0.199E+00    0.141E-01
DAV:  25    -0.444774616624E+03    0.53511E-04   -0.75278E-03 15216   0.201E+00    0.140E-01
DAV:  26    -0.444775520159E+03   -0.90353E-03   -0.31816E-03 14872   0.403E-01    0.167E-01
DAV:  27    -0.444775575701E+03   -0.55542E-04   -0.19647E-04 10704   0.177E-01    0.155E-01
DAV:  28    -0.444775596924E+03   -0.21223E-04   -0.42613E-05  9448   0.853E-02    0.115E-01
DAV:  29    -0.444775620363E+03   -0.23438E-04   -0.50903E-04 13896   0.626E-01    0.795E-02
DAV:  30    -0.444775677899E+03   -0.57536E-04   -0.97289E-05 10928   0.235E-01    0.718E-02
DAV:  31    -0.444775687636E+03   -0.97369E-05   -0.24166E-05  7080   0.112E-01    0.347E-02
DAV:  32    -0.444775684620E+03    0.30155E-05   -0.71996E-05 10048   0.263E-01    0.169E-02
DAV:  33    -0.444775680101E+03    0.45195E-05   -0.16296E-04 11984   0.248E-01    0.130E-02
DAV:  34    -0.444775696395E+03   -0.16294E-04   -0.38604E-05  8280   0.170E-01    0.928E-03
DAV:  35    -0.444775703024E+03   -0.66289E-05   -0.28165E-05  6640   0.625E-02    0.976E-03
DAV:  36    -0.444775697560E+03    0.54636E-05   -0.48632E-06  5600   0.118E-01
   1 F= -.44477570E+03 E0= -.44477570E+03  d E =-.174221E-26  mag=    15.9999

Tl6Fe3Br14, as DFT relaxed it:
P3; a 11.662, b 11.662, c 6.323, α 90.0, β 90.0, γ 120.0
Tl 3d 0.892 0.688 0.248
Tl 3d 0.446 0.980 0.772
Fe 1a 0.000 0.000 0.818
Fe 1b 0.333 0.667 0.336
Fe 1c 0.667 0.333 0.504
Br 3d 0.781 0.863 0.940
Br 3d 0.553 0.800 0.455
Br 1a 0.000 0.000 0.447
Br 1b 0.333 0.667 0.966
Br 3d 0.803 0.550 0.731
Br 3d 0.528 0.117 0.278
Tl has 8 Br at 3.16–3.56 Å; Fe has 4 or 6 Br at 2.34–2.64 Å.

The relaxation of Tl6Fe3Br14 on the coarser k-mesh, printed by the script:
step   energy/eV  volume/Å³  force/(eV/Å)  pressure/GPa  cycles
   1  -563.51515    817.411        0.1104        -1.046       5
   2  -563.61714     801.17        0.1153        -0.893      17
   3  -563.72888    779.986        0.0894        -0.634      19
   4  -563.79619    759.964        0.0424        -0.306      19
   5  -563.80987    741.655        0.0155         0.071      18
   6  -563.81256    744.749        0.0078         0.039      17

VASP's OSZICAR for Tl6Fe3Br14, on the final 5×4×4 k-mesh:
       N       E                     dE             d eps       ncg     rms          rms(c)
DAV:   1     0.425919626532E+04    0.42592E+04   -0.11107E+05 11355   0.214E+03
DAV:   2     0.286738119761E+03   -0.39725E+04   -0.37941E+04 14340   0.903E+02
DAV:   3    -0.511121579349E+03   -0.79786E+03   -0.74944E+03 19155   0.526E+02
DAV:   4    -0.633933050949E+03   -0.12281E+03   -0.12019E+03 19200   0.191E+02
DAV:   5    -0.643630926956E+03   -0.96979E+01   -0.95660E+01 18945   0.635E+01
DAV:   6    -0.644526933397E+03   -0.89601E+00   -0.88752E+00 19095   0.169E+01    0.359E+01
DAV:   7    -0.563900916459E+03    0.80626E+02   -0.91471E+01 15165   0.145E+02    0.132E+01
DAV:   8    -0.564509846033E+03   -0.60893E+00   -0.25475E+01 18960   0.668E+01    0.170E+01
DAV:   9    -0.563887996983E+03    0.62185E+00   -0.18601E+00 18795   0.235E+01    0.148E+01
DAV:  10    -0.563814486286E+03    0.73511E-01   -0.11792E+00 18015   0.945E+00    0.144E+01
DAV:  11    -0.563882801924E+03   -0.68316E-01   -0.41472E+00 15915   0.180E+01    0.127E+01
DAV:  12    -0.563762945830E+03    0.11986E+00   -0.12975E+00 16605   0.180E+01    0.113E+01
DAV:  13    -0.563846733984E+03   -0.83788E-01   -0.17403E+00 15240   0.187E+01    0.908E+00
DAV:  14    -0.563858672374E+03   -0.11938E-01   -0.31974E-01 18930   0.434E+00    0.767E+00
DAV:  15    -0.563723750786E+03    0.13492E+00   -0.36271E-01 16920   0.738E+00    0.300E+00
DAV:  16    -0.563743677974E+03   -0.19927E-01   -0.18518E-01 17100   0.381E+00    0.251E+00
DAV:  17    -0.563740705990E+03    0.29720E-02   -0.19479E-02 16770   0.110E+00    0.161E+00
DAV:  18    -0.563754850079E+03   -0.14144E-01   -0.20075E-02 18195   0.152E+00    0.331E+00
DAV:  19    -0.563741168259E+03    0.13682E-01   -0.17068E-02 17550   0.188E+00    0.198E+00
DAV:  20    -0.563741928894E+03   -0.76064E-03   -0.66664E-03 18060   0.127E+00    0.149E+00
DAV:  21    -0.563741275423E+03    0.65347E-03   -0.13490E-02 18930   0.121E+00    0.349E-01
DAV:  22    -0.563744442011E+03   -0.31666E-02   -0.65193E-03 15360   0.103E+00    0.628E-01
DAV:  23    -0.563743899432E+03    0.54258E-03   -0.34822E-03 15660   0.303E-01    0.100E-01
DAV:  24    -0.563744248244E+03   -0.34881E-03   -0.10517E-03 15060   0.294E-01    0.298E-01
DAV:  25    -0.563744094186E+03    0.15406E-03   -0.73215E-04 13620   0.225E-01    0.916E-02
DAV:  26    -0.563744172311E+03   -0.78125E-04   -0.11996E-04 12060   0.128E-01    0.751E-02
DAV:  27    -0.563744196208E+03   -0.23897E-04   -0.29146E-05 10335   0.668E-02    0.669E-02
DAV:  28    -0.563744202892E+03   -0.66841E-05   -0.16042E-05  7395   0.431E-02
   1 F= -.56374420E+03 E0= -.56370095E+03  d E =-.864960E-01  mag=    14.0000

Sc2Tl3Cl9, as DFT relaxed it:
R-3c; a 12.124, b 12.124, c 17.310, α 90.0, β 90.0, γ 120.0
Sc 12c 0.333 0.667 0.817
Tl 18e 0.331 0.997 0.083
Cl 36f 0.489 0.162 0.248
Cl 18e 0.333 0.825 0.917
Sc has 6 Cl at 2.39–2.59 Å; Tl has 12 Cl at 3.43–3.57 Å.

The relaxation of Sc2Tl3Cl9 on the coarser k-mesh, printed by the script:
step   energy/eV  volume/Å³  force/(eV/Å)  pressure/GPa  cycles
   1  -528.40623    771.427        0.0669        -0.747       8
   2  -528.48225    756.095        0.0652        -0.407      11
   3  -528.52902    742.173        0.0335        -0.112      11
   4   -528.5348    734.439        0.0063          0.07      11

VASP's OSZICAR for Sc2Tl3Cl9, on the final 3×3×3 k-mesh:
       N       E                     dE             d eps       ncg     rms          rms(c)
DAV:   1    -0.528531762525E+03   -0.52853E+03   -0.60947E+00  2610   0.130E+01    0.328E+00
DAV:   2    -0.528532372514E+03   -0.60999E-03   -0.53089E-01  3405   0.516E+00    0.233E+00
DAV:   3    -0.528534422985E+03   -0.20505E-02   -0.77956E-02  3270   0.145E+00    0.650E-01
DAV:   4    -0.528535369801E+03   -0.94682E-03   -0.93724E-03  3300   0.517E-01    0.275E-01
DAV:   5    -0.528535516817E+03   -0.14702E-03   -0.96506E-04  3420   0.176E-01    0.113E-01
DAV:   6    -0.528535545146E+03   -0.28329E-04   -0.21307E-04  3285   0.756E-02    0.300E-02
DAV:   7    -0.528535542393E+03    0.27526E-05   -0.11688E-05  1770   0.351E-02
   1 F= -.52853554E+03 E0= -.52853554E+03  d E =-.202730E-33

Tl4Br7, as DFT relaxed it:
C2/c; a 13.337, b 7.527, c 30.784, α 90.0, β 98.6, γ 90.0
Tl 8f 0.429 0.747 0.532
Tl 8f 0.708 0.740 0.372
Tl 8f 0.640 0.727 0.180
Tl 4e 0.500 0.700 0.750
Tl 4d 0.750 0.750 0.500
Br 8f 0.657 0.654 0.264
Br 8f 0.181 0.333 0.839
Br 8f 0.217 0.542 0.552
Br 8f 0.507 0.511 0.648
Br 8f 0.578 0.955 0.662
Br 8f 0.652 0.469 0.052
Br 8f 0.434 0.182 0.552
Tl has 4 to 8 Br at 2.57–3.99 Å.

The relaxation of Tl4Br7 on the coarser k-mesh, printed by the script:
step    energy/eV  volume/Å³  force/(eV/Å)  pressure/GPa  cycles
   1  -1240.24571    1681.66        0.1681        -0.805       7
   2  -1240.42238   1648.246        0.1687         -0.66      10
   3  -1240.66802   1609.982        0.1365        -0.503      10
   4  -1240.79866   1575.063        0.1032         -0.32       9
   5  -1240.86505   1544.935        0.0501        -0.106      10
   6  -1240.85108   1516.168        0.0887         0.127       9
   7  -1240.87916   1527.741        0.0232         0.033       9

VASP's OSZICAR for Tl4Br7, on the final 4×4×1 k-mesh:
       N       E                     dE             d eps       ncg     rms          rms(c)
DAV:   1    -0.124095860057E+04   -0.12410E+04   -0.69165E+00  5790   0.128E+01    0.179E+00
DAV:   2    -0.124092003294E+04    0.38568E-01   -0.80272E-01  8085   0.417E+00    0.993E-01
DAV:   3    -0.124090368980E+04    0.16343E-01   -0.12074E-01  7755   0.136E+00    0.349E-01
DAV:   4    -0.124090620561E+04   -0.25158E-02   -0.11405E-02  8520   0.398E-01    0.177E-01
DAV:   5    -0.124090651131E+04   -0.30570E-03   -0.14192E-03  8940   0.151E-01    0.302E-02
DAV:   6    -0.124090651046E+04    0.85116E-06   -0.29207E-04  7380   0.593E-02    0.157E-02
DAV:   7    -0.124090650410E+04    0.63616E-05   -0.19351E-05  4260   0.194E-02
   1 F= -.12409065E+04 E0= -.12409065E+04  d E =-.435849E-11

Further known sources of error: the choice of spin order or orbital filling.
